# A search under pressure: Ca3Sc2P4O16

DFT here is VASP in r²SCAN+rVV10.

S119 at 5 GPa, as DFT relaxed it:
P-1; a 4.899, b 6.236, c 9.592, α 81.0, β 76.8, γ 88.3
Ca 2i 0.634 0.802 0.723
Ca 1c 0.000 0.500 0.000
Sc 2i 0.157 0.232 0.691
P 2i 0.218 0.746 0.551
P 2i 0.377 0.744 0.107
O 2i 0.787 0.063 0.839
O 2i 0.573 0.150 0.586
O 2i 0.847 0.106 0.331
O 2i 0.663 0.456 0.374
O 2i 0.192 0.549 0.200
O 2i 0.627 0.271 0.050
O 2i 0.680 0.740 0.125
O 2i 0.938 0.714 0.511
Ca has 6 or 8 O at 2.24–2.60 Å; Sc has 7 O at 2.07–2.32 Å; P has 4 O at 1.52–1.57 Å.

VASP's OSZICAR for S119 at 5 GPa, and the stress from its OUTCAR, to which the script adds a correction for the finite basis (the Pulay stress):
       N       E                     dE             d eps       ncg     rms          rms(c)
DAV:   1    -0.268905456307E+03   -0.26891E+03   -0.55017E+00 12288   0.172E+01    0.307E+00
DAV:   2    -0.268745845781E+03    0.15961E+00   -0.72062E-01 12536   0.840E+00    0.182E+00
DAV:   3    -0.268745458305E+03    0.38748E-03   -0.20080E-01 13408   0.246E+00    0.161E+00
DAV:   4    -0.268750744325E+03   -0.52860E-02   -0.52736E-02 13144   0.167E+00    0.709E-01
DAV:   5    -0.268745072899E+03    0.56714E-02   -0.12609E-02 12864   0.819E-01    0.398E-01
DAV:   6    -0.268745008209E+03    0.64691E-04   -0.63954E-03 13360   0.504E-01    0.935E-02
DAV:   7    -0.268745029832E+03   -0.21624E-04   -0.28467E-04 12496   0.113E-01    0.934E-02
DAV:   8    -0.268745022441E+03    0.73915E-05   -0.10410E-05  6968   0.370E-02
   1 F= -.26874502E+03 E0= -.26874502E+03  d E =-.327131E-31
  in kB      44.61690    44.53397    44.68037     0.02642     0.51585    -0.06362
  external pressure =       44.61 kB  Pullay stress =        0.00 kB

S808 at 5 GPa, as DFT relaxed it:
P1; a 5.049, b 6.547, c 9.003, α 104.0, β 90.6, γ 111.4
Ca 0.234 0.928 0.851
Ca 0.806 0.085 0.106
Ca 0.743 0.925 0.437
Sc 0.093 0.497 0.499
Sc 0.415 0.505 0.001
P 0.604 0.674 0.697
P 0.083 0.698 0.202
P 0.889 0.318 0.801
P 0.424 0.303 0.296
O 0.897 0.722 0.635
O 0.676 0.254 0.353
O 0.458 0.818 0.640
O 0.602 0.283 0.867
O 0.047 0.451 0.136
O 0.402 0.239 0.118
O 0.103 0.755 0.378
O 0.827 0.741 0.143
O 0.470 0.552 0.362
O 0.100 0.564 0.866
O 0.130 0.176 0.344
O 0.399 0.432 0.634
O 0.030 0.181 0.867
O 0.852 0.258 0.626
O 0.653 0.756 0.875
O 0.365 0.828 0.144
Ca has 6 or 8 O at 2.20–2.64 Å; Sc has 8 O at 2.16–2.33 Å; P has 4 O at 1.51–1.55 Å.

VASP's OSZICAR for S808 at 5 GPa, and the stress from its OUTCAR, to which the script adds a correction for the finite basis (the Pulay stress):
       N       E                     dE             d eps       ncg     rms          rms(c)
DAV:   1    -0.268554425621E+03   -0.26855E+03   -0.55018E+00 12216   0.174E+01    0.292E+00
DAV:   2    -0.268393508331E+03    0.16092E+00   -0.70507E-01 12464   0.839E+00    0.180E+00
DAV:   3    -0.268395001292E+03   -0.14930E-02   -0.18810E-01 13568   0.236E+00    0.156E+00
DAV:   4    -0.268398933536E+03   -0.39322E-02   -0.43371E-02 13072   0.159E+00    0.632E-01
DAV:   5    -0.268394404092E+03    0.45294E-02   -0.10631E-02 12944   0.751E-01    0.315E-01
DAV:   6    -0.268394544064E+03   -0.13997E-03   -0.38464E-03 12848   0.396E-01    0.932E-02
DAV:   7    -0.268394570331E+03   -0.26267E-04   -0.19681E-04 12552   0.101E-01    0.102E-01
DAV:   8    -0.268394572153E+03   -0.18218E-05   -0.66537E-06  6696   0.269E-02
   1 F= -.26839457E+03 E0= -.26839457E+03  d E =-.191773E-29
  in kB      46.12845    46.09787    46.15002     0.00716    -0.28367    -0.03716
  external pressure =       46.13 kB  Pullay stress =        0.00 kB

S64 at 5 GPa, as DFT relaxed it:
P1; a 6.286, b 6.336, c 8.311, α 101.2, β 111.5, γ 100.6
Ca 0.743 0.564 0.844
Ca 0.122 0.450 0.253
Ca 0.308 0.821 0.610
Sc 0.397 0.209 0.997
Sc 0.650 0.139 0.435
P 0.823 0.125 0.890
P 0.717 0.604 0.418
P 0.218 0.234 0.541
P 0.331 0.750 0.016
O 0.796 0.513 0.581
O 0.962 0.196 0.407
O 0.591 0.788 0.441
O 0.323 0.081 0.443
O 0.083 0.165 0.018
O 0.738 0.288 0.004
O 0.505 0.974 0.157
O 0.231 0.839 0.852
O 0.926 0.675 0.371
O 0.247 0.169 0.713
O 0.522 0.389 0.272
O 0.350 0.478 0.579
O 0.675 0.889 0.843
O 0.129 0.659 0.066
O 0.792 0.200 0.722
O 0.455 0.569 0.986
Ca has 7 O at 2.18–2.66 Å; Sc has 7 O at 2.02–2.34 Å; P has 4 O at 1.50–1.58 Å.

VASP's OSZICAR for S64 at 5 GPa, and the stress from its OUTCAR, to which the script adds a correction for the finite basis (the Pulay stress):
       N       E                     dE             d eps       ncg     rms          rms(c)
DAV:   1    -0.268945383175E+03   -0.26895E+03   -0.55410E+00 10368   0.173E+01    0.309E+00
DAV:   2    -0.268781847861E+03    0.16354E+00   -0.74047E-01 10600   0.861E+00    0.183E+00
DAV:   3    -0.268781155283E+03    0.69258E-03   -0.21177E-01 11456   0.252E+00    0.157E+00
DAV:   4    -0.268784607443E+03   -0.34522E-02   -0.48630E-02 10848   0.164E+00    0.693E-01
DAV:   5    -0.268780306587E+03    0.43009E-02   -0.11168E-02 10968   0.790E-01    0.302E-01
DAV:   6    -0.268780369655E+03   -0.63068E-04   -0.43591E-03 11056   0.443E-01    0.951E-02
DAV:   7    -0.268780385181E+03   -0.15526E-04   -0.30580E-04 10376   0.103E-01    0.768E-02
DAV:   8    -0.268780362164E+03    0.23017E-04   -0.20995E-05  6688   0.619E-02    0.623E-02
DAV:   9    -0.268780346535E+03    0.15629E-04   -0.21054E-04 10376   0.888E-02    0.281E-02
DAV:  10    -0.268780331749E+03    0.14786E-04   -0.22676E-05  6584   0.629E-02    0.167E-02
DAV:  11    -0.268780331134E+03    0.61580E-06   -0.52132E-05  8952   0.430E-02
   1 F= -.26878033E+03 E0= -.26878033E+03  d E =-.143854E-18
  in kB      46.21600    46.42592    45.86521     0.23058     0.10678    -0.06826
  external pressure =       46.17 kB  Pullay stress =        0.00 kB

ScPO4 at 5 GPa, as DFT relaxed it:
I41/amd (origin choice 1); a 6.492, b 6.492, c 5.757, α 90.0, β 90.0, γ 90.0
Sc 4a 0.000 0.000 0.000
P 4b 0.500 0.000 0.250
O 16h 0.000 0.182 0.332
Sc has 8 O at 2.12–2.25 Å; P has 4 O at 1.53 Å.

VASP's OSZICAR for ScPO4 at 5 GPa, and the stress from its OUTCAR, to which the script adds a correction for the finite basis (the Pulay stress):
       N       E                     dE             d eps       ncg     rms          rms(c)
DAV:   1    -0.129671989151E+03   -0.12967E+03   -0.24799E+00 10016   0.171E+01    0.146E+00
DAV:   2    -0.129680640171E+03   -0.86510E-02   -0.25647E-01 11616   0.517E+00    0.129E+00
DAV:   3    -0.129680489054E+03    0.15112E-03   -0.17570E-02 11296   0.101E+00    0.818E-01
DAV:   4    -0.129680913464E+03   -0.42441E-03   -0.23352E-03 12632   0.400E-01    0.157E-01
DAV:   5    -0.129680873108E+03    0.40356E-04   -0.19313E-04 10904   0.115E-01    0.486E-02
DAV:   6    -0.129680861993E+03    0.11115E-04   -0.19420E-05  8552   0.340E-02    0.104E-02
DAV:   7    -0.129680862490E+03   -0.49746E-06   -0.37060E-06  5632   0.290E-02
   1 F= -.12968086E+03 E0= -.12968086E+03  d E =-.219766E-18
  in kB      44.18904    44.18904    44.88212     0.00000     0.00000     0.00000
  external pressure =       44.42 kB  Pullay stress =        0.00 kB

Ca3P2O8 at 5 GPa, as DFT relaxed it:
R-3m; a 5.140, b 5.140, c 18.411, α 90.0, β 90.0, γ 120.0
Ca 3a 0.000 0.000 0.000
Ca 6c 0.000 0.000 0.797
P 6c 0.667 0.333 0.928
O 18h 0.991 0.496 0.767
O 6c 0.000 0.000 0.677
Ca has 6 or 10 O at 2.21–2.63 Å; P has 4 O at 1.52–1.54 Å.

VASP's OSZICAR for Ca3P2O8 at 5 GPa, and the stress from its OUTCAR, to which the script adds a correction for the finite basis (the Pulay stress):
       N       E                     dE             d eps       ncg     rms          rms(c)
DAV:   1    -0.140295628548E+03   -0.14030E+03   -0.26147E+00 11216   0.168E+01    0.169E+00
DAV:   2    -0.140296323663E+03   -0.69511E-03   -0.22195E-01 12832   0.443E+00    0.151E+00
DAV:   3    -0.140294341681E+03    0.19820E-02   -0.27689E-02 13672   0.138E+00    0.142E+00
DAV:   4    -0.140294022365E+03    0.31932E-03   -0.25633E-03 12752   0.507E-01    0.468E-01
DAV:   5    -0.140293207900E+03    0.81446E-03   -0.22787E-03 12704   0.398E-01    0.197E-01
DAV:   6    -0.140293283011E+03   -0.75111E-04   -0.63806E-04 12240   0.186E-01    0.896E-02
DAV:   7    -0.140293293454E+03   -0.10443E-04   -0.22815E-05 10600   0.450E-02    0.600E-02
DAV:   8    -0.140293312189E+03   -0.18735E-04   -0.36504E-06  7912   0.191E-02    0.218E-02
DAV:   9    -0.140293311049E+03    0.11395E-05   -0.29079E-06  6720   0.224E-02
   1 F= -.14029331E+03 E0= -.14029331E+03  d E =-.404780E-12
  in kB      47.64643    47.64643    47.58854     0.00000    -0.00000    -0.00000
  external pressure =       47.63 kB  Pullay stress =        0.00 kB
